# Searches of neighbouring compositions: LiScAlPbBr9

DFT here is VASP in r²SCAN+rVV10. “The potential” is a learned interatomic potential.

LiScAl2PbBr12, as DFT relaxed it:
P1; a 7.180, b 8.907, c 9.461, α 110.2, β 90.0, γ 107.5
Li 0.027 0.026 0.455
Sc 0.749 0.866 0.963
Al 0.246 0.395 0.742
Al 0.779 0.623 0.286
Pb 0.345 0.112 0.985
Br 0.025 0.811 0.789
Br 0.012 0.075 0.192
Br 0.959 0.329 0.595
Br 0.106 0.710 0.368
Br 0.361 0.166 0.635
Br 0.665 0.837 0.430
Br 0.204 0.429 0.990
Br 0.754 0.583 0.025
Br 0.479 0.627 0.711
Br 0.600 0.368 0.302
Br 0.721 0.089 0.859
Br 0.449 0.892 0.113
Li has 5 Br at 2.59–2.87 Å; Sc has 6 Br at 2.56–2.82 Å; Al has 4 Br at 2.28–2.37 Å; Pb has 6 Br at 2.90–3.26 Å.

The relaxation of LiScAl2PbBr12 on the coarser k-mesh, printed by the script:
step   energy/eV  volume/Å³  force/(eV/Å)  pressure/GPa  cycles
   1  -267.66973    532.748        0.1925         0.557       9
   2  -267.66988    543.471        0.1905           0.3      10
   3  -267.68647    537.848        0.0192         0.013       9

VASP's OSZICAR for LiScAl2PbBr12, on the final 4×3×3 k-mesh:
       N       E                     dE             d eps       ncg     rms          rms(c)
DAV:   1    -0.267783995182E+03   -0.26778E+03   -0.26845E+00  4404   0.114E+01    0.254E+00
DAV:   2    -0.267682952027E+03    0.10104E+00   -0.32109E-01  5168   0.502E+00    0.171E+00
DAV:   3    -0.267686127121E+03   -0.31751E-02   -0.63041E-02  5004   0.109E+00    0.126E+00
DAV:   4    -0.267687748204E+03   -0.16211E-02   -0.11505E-02  5240   0.822E-01    0.167E-01
DAV:   5    -0.267686984491E+03    0.76371E-03   -0.32526E-03  5056   0.479E-01    0.975E-02
DAV:   6    -0.267686962930E+03    0.21560E-04   -0.39508E-04  5240   0.104E-01    0.516E-02
DAV:   7    -0.267686967615E+03   -0.46849E-05   -0.63781E-05  5076   0.473E-02    0.999E-03
DAV:   8    -0.267686971452E+03   -0.38371E-05   -0.72169E-06  2456   0.156E-02
   1 F= -.26768697E+03 E0= -.26768697E+03  d E =-.425033E-73

LiScAlPb2Br11, as DFT relaxed it:
P1; a 6.860, b 6.898, c 11.554, α 93.2, β 97.2, γ 112.4
Li 0.748 0.039 0.276
Sc 0.712 0.514 0.107
Al 0.151 0.276 0.626
Pb 0.657 0.972 0.910
Pb 0.764 0.599 0.475
Br 0.480 0.544 0.698
Br 0.171 0.951 0.641
Br 0.988 0.787 0.283
Br 0.934 0.736 0.958
Br 0.090 0.340 0.432
Br 0.943 0.274 0.102
Br 0.567 0.877 0.444
Br 0.472 0.745 0.101
Br 0.897 0.314 0.727
Br 0.512 0.292 0.269
Br 0.413 0.239 0.951
Li has 6 Br at 2.52–2.81 Å; Sc has 6 Br at 2.60–2.70 Å; Al has 4 Br at 2.30–2.33 Å; Pb has 4 or 6 Br at 2.75–3.45 Å.

The relaxation of LiScAlPb2Br11 on the coarser k-mesh, printed by the script:
step   energy/eV  volume/Å³  force/(eV/Å)  pressure/GPa  cycles
   1  -301.49371    491.523        0.2541         0.678      12
   2  -301.49747    501.413        0.2476         0.381      10
   3  -301.51466    498.252        0.0217         0.027      10
   4  -301.51491    498.419        0.0065         0.015      11

VASP's OSZICAR for LiScAlPb2Br11, on the final 4×4×2 k-mesh:
       N       E                     dE             d eps       ncg     rms          rms(c)
DAV:   1    -0.301660783725E+03   -0.30166E+03   -0.30539E+00  5600   0.136E+01    0.236E+00
DAV:   2    -0.301525725797E+03    0.13506E+00   -0.48110E-01  5600   0.705E+00    0.146E+00
DAV:   3    -0.301519905011E+03    0.58208E-02   -0.65737E-02  5576   0.158E+00    0.107E+00
DAV:   4    -0.301514943666E+03    0.49613E-02   -0.38482E-02  5648   0.132E+00    0.180E-01
DAV:   5    -0.301515605010E+03   -0.66134E-03   -0.20293E-02  5464   0.707E-01    0.161E-01
DAV:   6    -0.301515455130E+03    0.14988E-03   -0.10820E-03  5560   0.168E-01    0.156E-01
DAV:   7    -0.301515142196E+03    0.31293E-03   -0.55045E-04  5600   0.117E-01    0.553E-02
DAV:   8    -0.301515079008E+03    0.63188E-04   -0.28291E-04  4680   0.597E-02    0.382E-02
DAV:   9    -0.301515080872E+03   -0.18639E-05   -0.88006E-05  5584   0.634E-02    0.104E-02
DAV:  10    -0.301515077669E+03    0.32032E-05   -0.53573E-06  2896   0.214E-02
   1 F= -.30151508E+03 E0= -.30151508E+03  d E =-.406398-122

Li2Sc2Al2PbBr16, as DFT relaxed it:
P1; a 6.747, b 15.263, c 15.574, α 66.1, β 80.4, γ 81.1
Li 0.693 0.975 0.168
Li 0.415 0.376 0.529
Li 0.690 0.475 0.667
Li 0.418 0.877 0.030
Sc 0.416 0.775 0.703
Sc 0.918 0.901 0.582
Sc 0.416 0.275 0.203
Sc 0.918 0.401 0.082
Al 0.209 0.800 0.249
Al 0.915 0.997 0.916
Al 0.208 0.301 0.749
Al 0.914 0.497 0.416
Pb 0.916 0.136 0.351
Pb 0.913 0.638 0.853
Br 0.121 0.945 0.417
Br 0.640 0.829 0.536
Br 0.598 0.097 0.253
Br 0.132 0.720 0.640
Br 0.693 0.846 0.756
Br 0.248 0.223 0.378
Br 0.200 0.945 0.653
Br 0.723 0.070 0.544
Br 0.324 0.955 0.155
Br 0.777 0.075 0.779
Br 0.795 0.346 0.507
Br 0.357 0.725 0.383
Br 0.862 0.827 0.283
Br 0.281 0.222 0.647
Br 0.845 0.585 0.512
Br 0.264 0.975 0.883
Br 0.119 0.446 0.916
Br 0.640 0.329 0.036
Br 0.600 0.597 0.753
Br 0.133 0.221 0.138
Br 0.694 0.344 0.256
Br 0.249 0.723 0.878
Br 0.201 0.445 0.153
Br 0.721 0.570 0.046
Br 0.323 0.455 0.654
Br 0.776 0.575 0.279
Br 0.796 0.846 0.006
Br 0.357 0.226 0.883
Br 0.861 0.327 0.783
Br 0.282 0.722 0.146
Br 0.845 0.085 0.012
Br 0.262 0.475 0.382
Li has 4 Br at 2.47–2.64 Å; Sc has 6 Br at 2.58–2.77 Å; Al has 4 Br at 2.25–2.39 Å; Pb has 6 Br at 2.88–3.21 Å.

The relaxation of Li2Sc2Al2PbBr16 on the coarser k-mesh, printed by the script:
step   energy/eV  volume/Å³  force/(eV/Å)  pressure/GPa  cycles
   1  -697.25863   1423.888        0.1544         0.523      13
   2  -697.25994   1452.541        0.1504          0.28      12
   3  -697.29816   1438.514        0.0247         0.008      11

VASP's OSZICAR for Li2Sc2Al2PbBr16, on the final 4×2×2 k-mesh:
       N       E                     dE             d eps       ncg     rms          rms(c)
DAV:   1    -0.697600171570E+03   -0.69760E+03   -0.73067E+00  7356   0.129E+01    0.416E+00
DAV:   2    -0.697341096673E+03    0.25907E+00   -0.76482E-01  8577   0.577E+00    0.247E+00
DAV:   3    -0.697354141736E+03   -0.13045E-01   -0.20152E-01  8304   0.156E+00    0.149E+00
DAV:   4    -0.697359772047E+03   -0.56303E-02   -0.31338E-02  8739   0.118E+00    0.216E-01
DAV:   5    -0.697358381348E+03    0.13907E-02   -0.11538E-02  8649   0.583E-01    0.187E-01
DAV:   6    -0.697358352799E+03    0.28550E-04   -0.14706E-03  8487   0.154E-01    0.147E-01
DAV:   7    -0.697358286067E+03    0.66732E-04   -0.36692E-04  8145   0.103E-01    0.419E-02
DAV:   8    -0.697358309970E+03   -0.23904E-04   -0.25286E-04  7677   0.529E-02    0.362E-02
DAV:   9    -0.697358251271E+03    0.58699E-04   -0.90092E-05  6201   0.405E-02    0.954E-03
DAV:  10    -0.697358239293E+03    0.11979E-04   -0.48813E-05  4770   0.328E-02
   1 F= -.69735824E+03 E0= -.69735824E+03  d E =-.124286E-96

Li2ScAl2Pb2Br15, as DFT relaxed it:
P1; a 7.005, b 12.027, c 17.201, α 105.9, β 94.3, γ 90.8
Li 0.530 0.232 0.227
Li 0.159 0.448 0.882
Li 0.028 0.733 0.228
Li 0.613 0.933 0.880
Sc 0.532 0.567 0.231
Sc 0.029 0.067 0.229
Al 0.667 0.596 0.902
Al 0.952 0.676 0.555
Al 0.124 0.113 0.889
Al 0.431 0.179 0.574
Pb 0.034 0.404 0.242
Pb 0.369 0.562 0.661
Pb 0.529 0.909 0.245
Pb 0.754 0.953 0.640
Br 0.624 0.680 0.526
Br 0.076 0.497 0.504
Br 0.545 0.347 0.546
Br 0.010 0.725 0.696
Br 0.367 0.371 0.138
Br 0.707 0.524 0.765
Br 0.849 0.183 0.135
Br 0.492 0.762 0.931
Br 0.181 0.418 0.732
Br 0.670 0.443 0.327
Br 0.829 0.538 0.141
Br 0.979 0.629 0.959
Br 0.237 0.245 0.325
Br 0.506 0.457 0.945
Br 0.248 0.626 0.327
Br 0.108 0.158 0.551
Br 0.567 0.016 0.491
Br 0.092 0.825 0.519
Br 0.572 0.181 0.703
Br 0.855 0.873 0.137
Br 0.100 0.077 0.749
Br 0.352 0.686 0.140
Br 0.991 0.290 0.940
Br 0.514 0.860 0.734
Br 0.159 0.941 0.325
Br 0.323 0.035 0.136
Br 0.445 0.124 0.936
Br 0.733 0.749 0.327
Br 0.973 0.964 0.925
Br 0.749 0.132 0.326
Li has 4 or 6 Br at 2.46–2.81 Å; Sc has 6 Br at 2.65–2.67 Å; Al has 4 Br at 2.27–2.35 Å; Pb has 5 or 6 Br at 2.75–3.40 Å.

The relaxation of Li2ScAl2Pb2Br15 on the coarser k-mesh, printed by the script:
step   energy/eV  volume/Å³  force/(eV/Å)  pressure/GPa  cycles
   1  -745.85379   1369.682         0.229         0.597      11
   2  -745.86635   1397.245        0.2282         0.352      10
   3  -745.90918    1388.68        0.0268         0.035      10

VASP's OSZICAR for Li2ScAl2Pb2Br15, on the final 4×2×2 k-mesh:
       N       E                     dE             d eps       ncg     rms          rms(c)
DAV:   1    -0.746090984046E+03   -0.74609E+03   -0.69072E+00  6876   0.120E+01    0.370E+00
DAV:   2    -0.746010293783E+03    0.80690E-01   -0.10266E+00  8184   0.472E+00    0.260E+00
DAV:   3    -0.746000172317E+03    0.10121E-01   -0.15788E-01  8244   0.145E+00    0.151E+00
DAV:   4    -0.746002995074E+03   -0.28228E-02   -0.57197E-02  8292   0.915E-01    0.241E-01
DAV:   5    -0.746001709637E+03    0.12854E-02   -0.22332E-02  8196   0.466E-01    0.242E-01
DAV:   6    -0.746001659774E+03    0.49863E-04   -0.20114E-03  7776   0.163E-01    0.195E-01
DAV:   7    -0.746001472079E+03    0.18770E-03   -0.19032E-04  7752   0.860E-02    0.803E-02
DAV:   8    -0.746001370542E+03    0.10154E-03   -0.31018E-04  7800   0.626E-02    0.289E-02
DAV:   9    -0.746001350215E+03    0.20328E-04   -0.16312E-04  6996   0.474E-02    0.261E-02
DAV:  10    -0.746001356663E+03   -0.64487E-05   -0.13326E-04  6852   0.277E-02    0.844E-03
DAV:  11    -0.746001358209E+03   -0.15453E-05   -0.87144E-06  3600   0.191E-02
   1 F= -.74600136E+03 E0= -.74600136E+03  d E =-.697050E-19

Al2PbBr8, as DFT relaxed it:
Pc; a 7.374, b 7.240, c 14.117, α 90.0, β 91.0, γ 90.0
Al 2a 0.824 0.050 0.421
Al 2a 0.329 0.448 0.222
Pb 2a 0.881 0.199 0.165
Br 2a 0.345 0.601 0.360
Br 2a 0.279 0.133 0.245
Br 2a 0.595 0.007 0.528
Br 2a 0.091 0.033 0.998
Br 2a 0.836 0.353 0.370
Br 2a 0.581 0.490 0.126
Br 2a 0.088 0.553 0.126
Br 2a 0.785 0.134 0.789
Al has 4 Br at 2.25–2.34 Å; Pb has 7 Br at 3.04–3.20 Å.

The relaxation of Al2PbBr8 on the coarser k-mesh, printed by the script:
step   energy/eV  volume/Å³  force/(eV/Å)  pressure/GPa  cycles
   1  -373.48892     813.65        0.1611        -0.702      10
   2  -373.54037    797.467        0.1556         -0.59       9
   3  -373.59542    777.523        0.1106        -0.402       9
   4  -373.62664    745.305        0.0205         0.096       9
   5  -373.63027    753.489         0.013         0.026       9

VASP's OSZICAR for Al2PbBr8, on the final 3×3×2 k-mesh:
       N       E                     dE             d eps       ncg     rms          rms(c)
DAV:   1    -0.373693915514E+03   -0.37369E+03   -0.33554E+00  1740   0.919E+00    0.266E+00
DAV:   2    -0.373659507460E+03    0.34408E-01   -0.23882E-01  2385   0.211E+00    0.206E+00
DAV:   3    -0.373664062014E+03   -0.45546E-02   -0.18908E-01  2340   0.147E+00    0.545E-01
DAV:   4    -0.373654545770E+03    0.95162E-02   -0.44526E-02  2295   0.657E-01    0.471E-01
DAV:   5    -0.373655246453E+03   -0.70068E-03   -0.38137E-03  2010   0.205E-01    0.252E-01
DAV:   6    -0.373655020099E+03    0.22635E-03   -0.41350E-04  2265   0.107E-01    0.125E-01
DAV:   7    -0.373655088980E+03   -0.68881E-04   -0.72657E-05  2145   0.253E-02    0.281E-02
DAV:   8    -0.373655091909E+03   -0.29290E-05   -0.37918E-06  1215   0.865E-03
   1 F= -.37365509E+03 E0= -.37365509E+03  d E =-.145460E-24

The lowest states of the two searches for Li2Sc2Al2PbBr16, in the potential:
group  atoms  Å³/atom  meV/atom
P1        46    30.95       0.0
P1        46    30.34       0.4
P1        46    30.29       3.4
P1        46    30.39       3.7
P1        46    30.33       4.8
P1        23    29.81       4.9
P1        46    30.38       6.5
P1        23    29.64       7.2
P1        46    30.54       8.3
P1        46    30.76       8.6
P1        46    31.00       8.9
P1        46    30.52       9.0

The lowest of them:
P1; a 6.716, b 15.196, c 15.560, α 66.1, β 80.2, γ 81.0
Li 0.690 0.977 0.167
Li 0.417 0.376 0.530
Li 0.691 0.477 0.668
Li 0.415 0.877 0.029
Sc 0.417 0.775 0.703
Sc 0.920 0.900 0.584
Sc 0.417 0.275 0.202
Sc 0.919 0.400 0.084
Al 0.206 0.800 0.249
Al 0.914 0.998 0.915
Al 0.207 0.301 0.750
Al 0.916 0.496 0.416
Pb 0.917 0.134 0.353
Pb 0.915 0.636 0.855
Br 0.125 0.945 0.418
Br 0.642 0.828 0.536
Br 0.597 0.097 0.252
Br 0.133 0.721 0.640
Br 0.693 0.846 0.755
Br 0.245 0.223 0.377
Br 0.201 0.945 0.653
Br 0.724 0.070 0.544
Br 0.322 0.954 0.155
Br 0.777 0.076 0.779
Br 0.796 0.346 0.506
Br 0.354 0.726 0.382
Br 0.859 0.829 0.282
Br 0.280 0.222 0.647
Br 0.846 0.585 0.511
Br 0.263 0.975 0.882
Br 0.123 0.446 0.918
Br 0.642 0.329 0.036
Br 0.600 0.598 0.753
Br 0.134 0.222 0.138
Br 0.694 0.344 0.256
Br 0.247 0.724 0.877
Br 0.201 0.445 0.153
Br 0.722 0.570 0.046
Br 0.324 0.455 0.655
Br 0.778 0.574 0.280
Br 0.794 0.847 0.004
Br 0.354 0.226 0.883
Br 0.860 0.329 0.783
Br 0.279 0.722 0.146
Br 0.844 0.085 0.011
Br 0.264 0.473 0.383
Li has 4 Br at 2.46–2.62 Å; Sc has 6 Br at 2.58–2.74 Å; Al has 4 Br at 2.24–2.38 Å; Pb has 6 Br at 2.85–3.23 Å.

The lowest states of the two searches for Li2ScAl2Pb2Br15, in the potential:
group  atoms  Å³/atom  meV/atom
P1        44    31.13       0.0
P1        44    31.16       0.0
P1        22    31.28       0.1
P1        22    31.16       0.3
P1        44    31.15       0.3
P1        22    31.14       0.4
P1        22    32.09       7.9
P1        44    32.03       8.2
P1        44    30.82       8.3
P1        22    32.05       8.5
P1        44    32.17       8.8
P1        44    32.10       9.2

The lowest of them:
P1; a 7.005, b 11.878, c 17.153, α 105.6, β 94.4, γ 90.8
Li 0.531 0.234 0.228
Li 0.162 0.448 0.883
Li 0.029 0.734 0.229
Li 0.614 0.933 0.880
Sc 0.533 0.568 0.232
Sc 0.030 0.067 0.230
Al 0.668 0.596 0.902
Al 0.951 0.676 0.555
Al 0.124 0.113 0.890
Al 0.430 0.178 0.572
Pb 0.034 0.404 0.241
Pb 0.364 0.558 0.659
Pb 0.529 0.908 0.242
Pb 0.753 0.955 0.641
Br 0.625 0.680 0.528
Br 0.073 0.495 0.504
Br 0.546 0.347 0.545
Br 0.014 0.725 0.695
Br 0.368 0.371 0.139
Br 0.704 0.525 0.764
Br 0.846 0.183 0.136
Br 0.493 0.762 0.932
Br 0.178 0.416 0.732
Br 0.673 0.442 0.327
Br 0.826 0.540 0.141
Br 0.979 0.629 0.958
Br 0.238 0.246 0.326
Br 0.508 0.455 0.944
Br 0.250 0.625 0.327
Br 0.108 0.158 0.549
Br 0.567 0.015 0.491
Br 0.091 0.825 0.517
Br 0.566 0.181 0.701
Br 0.858 0.872 0.138
Br 0.099 0.078 0.750
Br 0.349 0.684 0.139
Br 0.994 0.291 0.941
Br 0.517 0.861 0.734
Br 0.164 0.940 0.325
Br 0.321 0.037 0.137
Br 0.443 0.123 0.936
Br 0.733 0.750 0.327
Br 0.972 0.964 0.926
Br 0.751 0.131 0.326
Li has 4 or 6 Br at 2.46–2.80 Å; Sc has 6 Br at 2.64–2.66 Å; Al has 4 Br at 2.26–2.34 Å; Pb has 4 to 6 Br at 2.72–3.18 Å.

The lowest states of the two searches for Li2Sc2AlPb2Br15, in the potential:
group  atoms  Å³/atom  meV/atom
P1        22    30.38       0.0
P1        22    30.40       0.0
P1        22    30.47       0.4
P1        22    30.43       0.7
P1        22    30.53       1.0
P1        22    30.67       1.0
P1        44    30.23      12.8
P1        44    30.08      13.3
P1        44    31.03      13.5
P1        44    30.04      14.2
P1        44    31.29      14.6
P1        44    30.64      15.1

The lowest of them:
P1; a 7.033, b 7.045, c 15.685, α 85.4, β 81.4, γ 60.4
Li 0.373 0.071 0.226
Li 0.483 0.757 0.876
Sc 0.240 0.755 0.615
Sc 0.705 0.403 0.226
Al 0.175 0.413 0.876
Pb 0.037 0.740 0.228
Pb 0.901 0.392 0.632
Br 0.585 0.429 0.530
Br 0.991 0.707 0.522
Br 0.263 0.054 0.520
Br 0.453 0.103 0.930
Br 0.499 0.785 0.717
Br 0.445 0.723 0.126
Br 0.848 0.405 0.902
Br 0.288 0.389 0.727
Br 0.718 0.109 0.126
Br 0.380 0.374 0.323
Br 0.906 0.996 0.723
Br 0.646 0.724 0.323
Br 0.058 0.382 0.129
Br 0.144 0.717 0.934
Br 0.989 0.111 0.325
Li has 4 or 6 Br at 2.48–2.81 Å; Sc has 6 Br at 2.55–2.90 Å; Al has 4 Br at 2.29–2.35 Å; Pb has 6 Br at 2.82–3.29 Å.

The lowest states of the two searches for LiSc2Al2Pb2Br17, in the potential:
group  atoms  Å³/atom  meV/atom
P1        24    31.84       0.0
P1        24    32.26       5.8
P1        24    31.52       6.3
P1        24    32.95       6.4
P1        48    31.62       6.5
P1        48    31.63       9.5
P1        48    32.35      10.1
P1        24    33.40      11.7
P1        48    32.31      11.9
P1        48    32.10      12.4
P1        24    32.11      13.6
P1        24    32.21      15.0

The lowest of them:
P1; a 7.370, b 9.545, c 11.841, α 72.2, β 78.8, γ 76.5
Li 0.694 0.478 0.717
Sc 0.414 0.841 0.822
Sc 0.409 0.822 0.152
Al 0.106 0.284 0.647
Al 0.004 0.243 0.144
Pb 0.804 0.514 0.342
Pb 0.388 0.894 0.478
Br 0.650 0.872 0.952
Br 0.325 0.128 0.130
Br 0.658 0.889 0.630
Br 0.859 0.175 0.340
Br 0.511 0.572 0.541
Br 0.146 0.859 0.701
Br 0.253 0.268 0.460
Br 0.162 0.841 0.017
Br 0.845 0.207 0.016
Br 0.518 0.531 0.209
Br 0.490 0.558 0.883
Br 0.025 0.530 0.653
Br 0.039 0.489 0.104
Br 0.691 0.842 0.254
Br 0.315 0.160 0.785
Br 0.819 0.211 0.689
Br 0.156 0.794 0.337
Li has 4 Br at 2.44–2.60 Å; Sc has 6 Br at 2.53–2.87 Å; Al has 4 Br at 2.24–2.36 Å; Pb has 5 Br at 2.82–3.20 Å.

The lowest states of the two searches for LiScAlPb2Br11, in the potential:
group  atoms  Å³/atom  meV/atom
P1        16    30.72       0.0
P1        16    31.36       0.4
P1        16    30.68       1.2
P1        16    31.47       6.1
P1        16    31.79       9.2
P1        16    31.31       9.7
P1        32    32.70      11.4
P1        16    31.30      13.1
P1        64    31.95      13.3
P1        32    32.26      13.6
P1        64    31.81      14.1
P1        16    31.83      14.5

The lowest of them:
P1; a 6.823, b 6.875, c 11.490, α 93.3, β 97.1, γ 112.3
Li 0.750 0.040 0.277
Sc 0.712 0.513 0.107
Al 0.150 0.278 0.626
Pb 0.658 0.972 0.912
Pb 0.764 0.602 0.474
Br 0.479 0.547 0.699
Br 0.172 0.954 0.641
Br 0.988 0.787 0.283
Br 0.935 0.735 0.959
Br 0.089 0.337 0.432
Br 0.944 0.273 0.103
Br 0.563 0.873 0.442
Br 0.474 0.746 0.100
Br 0.893 0.313 0.726
Br 0.514 0.293 0.270
Br 0.414 0.238 0.951
Li has 6 Br at 2.51–2.79 Å; Sc has 6 Br at 2.59–2.69 Å; Al has 4 Br at 2.29–2.31 Å; Pb has 4 or 6 Br at 2.71–3.43 Å.

The lowest states of the two searches for LiScAl2PbBr12, in the potential:
group  atoms  Å³/atom  meV/atom
P1        17    31.34       0.0
P1        17    31.41       0.1
P1        17    31.39       0.2
P1        34    31.39       0.9
P1        17    32.56       1.0
P1        17    32.54       1.3
P1        17    32.29       1.5
P1        34    32.27       2.0
P1        17    32.40       2.2
P1        17    32.44       2.2
P1        17    31.99       2.5
P1        34    32.16       2.6

The lowest of them:
P1; a 7.153, b 8.872, c 9.439, α 69.9, β 90.0, γ 72.5
Li 0.975 0.027 0.545
Sc 0.252 0.865 0.037
Al 0.753 0.394 0.259
Al 0.220 0.624 0.713
Pb 0.656 0.108 0.012
Br 0.974 0.813 0.209
Br 0.991 0.075 0.808
Br 0.039 0.330 0.406
Br 0.893 0.714 0.633
Br 0.640 0.165 0.367
Br 0.335 0.837 0.571
Br 0.797 0.427 0.012
Br 0.247 0.584 0.974
Br 0.519 0.627 0.288
Br 0.396 0.369 0.697
Br 0.283 0.087 0.141
Br 0.553 0.889 0.887
Li has 5 Br at 2.58–2.85 Å; Sc has 6 Br at 2.55–2.80 Å; Al has 4 Br at 2.27–2.36 Å; Pb has 6 Br at 2.85–3.28 Å.
